# Phonons of V2O5 in DFT: CaTi2V4O15

Calculated with VASP (r²SCAN+rVV10) and phonopy.

## The displacements

| Run | Atom | Displacement (Å) | Energy above the undisplaced cell (meV) | Restoring force over displacement (eV/Å²) | Electronic steps |
| --- | --- | --- | --- | --- | --- |
| 1 | O 1 | 0.0077 0.0000 0.0185 | 8.44 | 44.896 | 16 |
| 2 | O 1 | 0.0200 0.0000 0.0000 | 0.16 | 3.988 | 15 |
| 3 | O 1 | 0.0000 0.0200 0.0000 | 0.39 | 4.281 | 15 |
| 4 | O 25 | 0.0077 0.0000 0.0185 | 1.40 | 10.073 | 15 |
| 5 | O 25 | 0.0200 0.0000 0.0000 | 4.72 | 26.707 | 15 |
| 6 | O 25 | 0.0000 0.0200 0.0000 | 1.83 | 11.966 | 15 |
| 7 | O 49 | 0.0048 0.0157 0.0115 | 3.83 | 22.221 | 15 |
| 8 | O 49 | 0.0200 0.0000 0.0000 | −0.27 | 3.335 | 15 |
| 9 | V 61 | 0.0077 0.0000 0.0185 | 9.84 | 52.286 | 15 |
| 10 | V 61 | 0.0200 0.0000 0.0000 | 4.44 | 25.394 | 15 |
| 11 | V 61 | 0.0000 0.0200 0.0000 | 5.73 | 31.633 | 15 |
| 12 | O 1 | −0.0077 0.0000 −0.0185 | 7.49 | 41.103 | 15 |
| 13 | O 1 | −0.0200 0.0000 0.0000 | 0.18 | 3.989 | 15 |
| 14 | O 1 | 0.0000 −0.0200 0.0000 | −0.04 | 4.363 | 15 |
| 15 | O 25 | −0.0077 0.0000 −0.0185 | 1.34 | 9.880 | 15 |
| 16 | O 25 | −0.0200 0.0000 0.0000 | 4.71 | 26.705 | 15 |
| 17 | O 25 | 0.0000 −0.0200 0.0000 | 1.55 | 11.204 | 15 |
| 18 | O 49 | −0.0048 −0.0157 −0.0115 | 4.03 | 23.365 | 15 |
| 19 | O 49 | −0.0200 0.0000 0.0000 | −0.28 | 3.333 | 15 |
| 20 | V 61 | −0.0077 0.0000 −0.0185 | 10.65 | 56.625 | 16 |
| 21 | V 61 | −0.0200 0.0000 0.0000 | 4.45 | 25.362 | 15 |
| 22 | V 61 | 0.0000 −0.0200 0.0000 | 5.19 | 29.302 | 15 |

## The run that the report quotes

```
DAV:  10    -0.935459662571E+03   -0.17027E-05   -0.16031E-03 13048   0.221E-01    0.934E-02
DAV:  11    -0.935459577153E+03    0.85418E-04   -0.31250E-04 12232   0.114E-01    0.391E-02
DAV:  12    -0.935459557621E+03    0.19532E-04   -0.51763E-05  9704   0.510E-02    0.235E-02
DAV:  13    -0.935459552350E+03    0.52710E-05   -0.10922E-05  6400   0.267E-02    0.156E-02
DAV:  14    -0.935459548269E+03    0.40809E-05   -0.39970E-06  5168   0.213E-02    0.102E-02
DAV:  15    -0.935459544816E+03    0.34531E-05   -0.56610E-06  5352   0.183E-02    0.609E-03
DAV:  16    -0.935459544893E+03   -0.76907E-07   -0.32439E-06  5120   0.176E-02
   1 F= -.93545954E+03 E0= -.93545954E+03  d E =-.319320E-17
```

```
  FREE ENERGIE OF THE ION-ELECTRON SYSTEM (eV)
  ---------------------------------------------------
  free  energy   TOTEN  =      -935.45954489 eV

  energy  without entropy=     -935.45954489  energy(sigma->0) =     -935.45954489
 POSITION                                       TOTAL-FORCE (eV/Angst)
 -----------------------------------------------------------------------------------
     12.37769      9.86675      4.29166        -0.022292      0.010574     -0.934704
      8.84121      9.86675      4.29166         0.003547     -0.008455     -0.011148
      5.30472      9.86675      4.29166         0.002814     -0.006447     -0.025444
      1.76824      9.86675      0.06528         0.002143     -0.008230      0.001906
      8.84121      9.86675      0.06528        -0.002126     -0.008389      0.042483
      5.30472      9.86675      0.06528         0.000529     -0.009365     -0.015154
      3.53648      7.47396      8.38748         0.000113      0.006328      0.019046
     10.60945      7.47396      8.38748        -0.000715      0.008256      0.010039
      7.07296      7.47396      8.38748         0.000298      0.008808      0.015109
      3.53648      7.47396      4.16110        -0.003759      0.011255      0.014159
     10.60945      7.47396      4.16110         0.002891      0.013238      0.023016
      7.07296      7.47396      4.16110         0.000354      0.008442      0.011925
     12.37769      1.69373      4.29166        -0.000014      0.013177     -0.021723
      8.84121      1.69373      4.29166         0.000710      0.007894     -0.012654
      5.30472      1.69373      4.29166        -0.000167      0.008702     -0.016907
      1.76824      1.69373      0.06528         0.000656      0.007704     -0.007484
      8.84121      1.69373      0.06528        -0.000164      0.009097     -0.010684
      5.30472      1.69373      0.06528        -0.000086      0.008378     -0.011429
      3.53648      4.08651      8.38748         0.000048     -0.009121      0.015259
     10.60945      4.08651      8.38748        -0.000353     -0.008108      0.012910
      7.07296      4.08651      8.38748        -0.000098     -0.008467      0.014133
      3.53648      4.08651      4.16110        -0.000012     -0.008127      0.010715
     10.60945      4.08651      4.16110        -0.000292     -0.008012      0.011477
      7.07296      4.08651      4.16110        -0.000065     -0.008567      0.012243
     12.37769      7.87657      6.35432        -0.024534      0.024892     -0.043761
      8.84121      7.87657      6.35432         0.008940      0.001213     -0.002671
      5.30472      7.87657      6.35432         0.012768     -0.010598      0.002553
      1.76824      7.87657      2.12794        -0.000188      0.001410      0.005304
      8.84120      7.87657      2.12794         0.006260     -0.009329      0.002442
      5.30472      7.87657      2.12794        -0.006198     -0.005092     -0.001118
      3.53648      9.46415      6.32482        -0.080076      0.019953     -0.064777
     10.60945      9.46415      6.32482        -0.003381      0.021408     -0.046949
      7.07296      9.46415      6.32482         0.023434      0.000531      0.004373
      3.53648      9.46415      2.09844        -0.011181      0.004478      0.009049
     10.60945      9.46415      2.09844         0.022412      0.002549      0.012934
      7.07296      9.46415      2.09844        -0.011323      0.002598      0.001788
     12.37769      3.68391      6.35432        -0.003395      0.007193      0.000967
      8.84121      3.68391      6.35432        -0.000076      0.003435     -0.001930
      5.30472      3.68391      6.35432         0.003288      0.004742     -0.000819
      1.76824      3.68391      2.12794        -0.000076      0.003364     -0.001638
      8.84120      3.68391      2.12794         0.001613      0.005672      0.000099
      5.30472      3.68391      2.12794        -0.001661      0.004394     -0.001239
      3.53648      2.09633      6.32482         0.002517     -0.001451      0.001867
     10.60945      2.09633      6.32482        -0.008333     -0.002060      0.001570
      7.07296      2.09633      6.32482         0.006533     -0.003505      0.001687
      3.53648      2.09633      2.09844        -0.002071     -0.004790      0.001039
     10.60945      2.09633      2.09844         0.004810     -0.004077      0.001807
      7.07296      2.09633      2.09844        -0.002635     -0.003626      0.001278
     12.37769      0.00000      6.31704        -0.007195     -0.061725     -0.066003
      8.84120      0.00000      6.31704         0.003500     -0.012097      0.001901
      5.30472      0.00000      6.31704         0.004075      0.017255      0.002492
      1.76824      0.00000      2.09067         0.000195     -0.012364      0.012071
      8.84121      0.00000      2.09067         0.001198      0.012781      0.005252
      5.30472      0.00000      2.09067        -0.001538     -0.002492      0.001460
      3.53648      5.78024      6.36209        -0.000363     -0.012953     -0.005380
     10.60945      5.78024      6.36209        -0.001963      0.006656     -0.000768
      7.07296      5.78024      6.36209         0.001289      0.000157     -0.002521
      3.53648      5.78024      2.13571        -0.000479      0.007852     -0.001467
     10.60945      5.78024      2.13571         0.000967      0.008932     -0.000282
      7.07296      5.78024      2.13571        -0.000454      0.001101     -0.002263
     12.36997      9.84809      5.85090         0.188548     -0.031362      1.153488
      8.84120      9.84809      5.86935        -0.050827     -0.001592      0.007723
      5.30472      9.84809      5.86935        -0.063358     -0.016086      0.012632
      1.76824      9.84809      1.64297        -0.006890     -0.009750     -0.045573
      8.84121      9.84809      1.64297        -0.009894     -0.006907     -0.042260
      5.30472      9.84809      1.64297         0.016475     -0.004691      0.009931
      3.53648      7.49262      6.80978        -0.002367      0.056744     -0.007519
     10.60945      7.49262      6.80978         0.018068     -0.013579      0.001922
      7.07296      7.49262      6.80978        -0.011462      0.007891     -0.007824
      3.53648      7.49262      2.58340         0.011690     -0.004282     -0.019576
     10.60945      7.49262      2.58340        -0.012625     -0.002869     -0.032991
      7.07296      7.49262      2.58340         0.001353      0.008769     -0.006623
     12.37769      1.71238      5.86935         0.006870     -0.017915      0.010347
      8.84120      1.71238      5.86935        -0.002143      0.017858      0.008300
      5.30472      1.71238      5.86935        -0.005317     -0.004252      0.009288
      1.76824      1.71238      1.64297        -0.002859      0.020316      0.002203
      8.84121      1.71238      1.64297        -0.002480     -0.001033      0.002930
      5.30472      1.71238      1.64297         0.004725      0.008557      0.007796
      3.53648      4.06785      6.80978        -0.002081     -0.002426     -0.009402
     10.60945      4.06785      6.80978         0.004645     -0.011189     -0.006307
      7.07296      4.06785      6.80978        -0.001606     -0.007534     -0.007880
      3.53648      4.06785      2.58340         0.002237     -0.011314     -0.003646
     10.60945      4.06785      2.58340        -0.000736     -0.011929     -0.006571
      7.07296      4.06785      2.58340        -0.000606     -0.008397     -0.005820
 -----------------------------------------------------------------------------------
    total drift:                               -0.000379     -0.000325     -0.002718
```

## Frequencies at the wave vectors that the supercell holds, in THz

(−0.333, −0.333, 0.000): 2.45 2.48 2.59 3.73 3.77 4.18 4.28 4.71 4.86 5.66 5.85 6.50 6.52 6.81 8.62 8.63 10.14 10.35 10.37 10.53 10.85 11.64 12.00 12.02 12.42 12.44 13.01 13.26 13.49 14.40 15.28 15.59 16.74 18.14 22.62 23.89 25.35 25.69 31.97 32.09 32.15 32.25

(0.000, 0.500, 0.000): 2.46 2.52 2.71 2.89 3.00 3.47 3.49 3.73 4.69 4.75 5.74 6.52 6.63 6.81 7.87 8.45 8.55 8.55 8.61 8.79 8.96 9.41 10.47 10.67 12.12 12.27 12.76 14.29 14.44 14.64 14.79 14.92 16.09 17.68 20.90 20.91 23.62 24.52 32.58 32.91 32.95 33.19

(−0.333, 0.167, 0.000): 2.63 3.38 3.41 3.78 4.06 4.38 4.86 4.99 5.49 5.80 6.30 6.75 6.94 7.08 8.80 8.83 9.71 9.90 10.07 10.49 10.92 11.19 11.99 12.04 12.38 12.64 13.17 13.32 13.50 14.52 15.46 15.71 16.84 18.23 23.77 24.28 25.62 26.56 31.27 31.34 31.40 31.41

Further known sources of error: the electrons' incomplete convergence; the phonons' missing dipole–dipole term.
